# A search for the voltage window for S4: Na8Li7Ga7Cu8Br30

Its self-consistent runs, the preliminary ones and those for corrections included. Energies and band edges depend on the cutoff and k-points, and different programs and functionals share no zero
| Program | Functional | Cutoff (eV) | Cell | Å³/atom | k-points | Energy (eV) | Pressure (GPa) | Largest force (eV/Å) |
| --- | --- | --- | --- | --- | --- | --- | --- | --- |
| VASP | r2scan+rvv10 (spin) | 500 | Li1Br1 | 20.878 | 10 | −20.60768 |  | 0.0000 |
| VASP | r2scan+rvv10 | 600 | Li1Br1 | 20.242 | 8 | −20.60864 | 0.021 | 0.0000 |
| VASP | r2scan+rvv10 | 600 | Li1Br1 | 20.242 | 29 | −20.61835 | −0.082 | 0.0000 |
| VASP | r2scan+rvv10 (spin) | 500 | Na1Br1 | 26.321 | 10 | −19.96829 |  | 0.0000 |
| VASP | r2scan+rvv10 | 600 | Na1Br1 | 25.461 | 8 | −19.97009 | 0.025 | 0.0000 |
| VASP | r2scan+rvv10 | 600 | Na1Br1 | 25.461 | 20 | −19.97332 | 0.043 | 0.0000 |
| VASP | r2scan+rvv10 (spin) | 500 | Ga1Cu5 | 11.941 | 12 | −64.12941 |  | 0.0009 |
| VASP | r2scan+rvv10 | 600 | Ga1Cu5 | 11.731 | 15 | −64.17607 | 0.127 | 0.0007 |
| VASP | r2scan+rvv10 (spin) | 500 | Ga1Cu5 | 11.731 | 40 | −64.24060 |  | 0.0951 |
| VASP | r2scan+rvv10 | 500 | Ga1Cu5 | 11.731 | 40 | −64.24058 |  | 0.0953 |
| VASP | r2scan+rvv10 | 600 | Ga1Cu5 | 11.731 | 72 | −64.19735 | −0.143 | 0.0882 |
| VASP | r2scan+rvv10 (spin) | 500 | Ga2Cu6 | 12.082 | 12 | −86.15784 |  | 0.0960 |
| VASP | r2scan+rvv10 | 600 | Ga2Cu6 | 11.955 | 15 | −86.08307 | 0.116 | 0.0033 |
| VASP | r2scan+rvv10 (spin) | 500 | Ga2Cu6 | 11.955 | 35 | −86.12575 |  | 0.0041 |
| VASP | r2scan+rvv10 | 500 | Ga2Cu6 | 11.955 | 35 | −86.12575 |  | 0.0030 |
| VASP | r2scan+rvv10 | 600 | Ga2Cu6 | 11.955 | 60 | −86.16151 | 0.212 | 0.0061 |
| VASP | r2scan+rvv10 (spin) | 500 | Na4Ga4Br16 | 32.964 | 5 | −295.98360 |  | 0.1288 |
| VASP | r2scan+rvv10 | 600 | Na4Ga4Br16 | 30.933 | 3 | −296.10655 | −0.000 | 0.0036 |
| VASP | r2scan+rvv10 | 600 | Na4Ga4Br16 | 30.933 | 12 | −296.11767 | −0.004 | 0.0038 |
| VASP | r2scan+rvv10 (spin) | 500 | Ga4Cu16 | 12.005 | 8 | −214.29096 |  | 0.1214 |
| VASP | r2scan+rvv10 | 600 | Ga4Cu16 | 11.833 | 13 | −214.43650 | 0.111 | 0.0063 |
| VASP | r2scan+rvv10 (spin) | 500 | Ga4Cu16 | 11.833 | 27 | −214.58960 |  | 0.0727 |
| VASP | r2scan+rvv10 | 500 | Ga4Cu16 | 11.833 | 27 | −214.58961 |  | 0.0717 |
| VASP | r2scan+rvv10 | 600 | Ga4Cu16 | 11.833 | 48 | −214.48926 | −0.062 | 0.0437 |
| VASP | r2scan+rvv10 | 600 | Ga4Cu16 | 11.833 | 48 | −214.53955 | −0.137 | 0.0054 |
| VASP | r2scan+rvv10 (spin) | 500 | Li4Ga4Br16 | 30.351 | 5 | −298.41277 |  | 0.0699 |
| VASP | r2scan+rvv10 | 600 | Li4Ga4Br16 | 28.012 | 4 | −298.61732 | −0.016 | 0.0127 |
| VASP | r2scan+rvv10 | 600 | Li4Ga4Br16 | 28.012 | 14 | −298.62461 | 0.011 | 0.0129 |
| VASP | r2scan+rvv10 (spin) | 500 | Na4Li1Br5 | 25.190 | 5 | −100.41597 |  | 0.0445 |
| VASP | r2scan+rvv10 | 600 | Na4Li1Br5 | 24.414 | 4 | −100.43514 | 0.016 | 0.0064 |
| VASP | r2scan+rvv10 | 600 | Na4Li1Br5 | 24.414 | 14 | −100.44540 | 0.040 | 0.0057 |
| VASP | r2scan+rvv10 (spin) | 500 | Na4Ga4Br12 | 31.673 | 6 | −239.04496 |  | 0.0498 |
| VASP | r2scan+rvv10 | 600 | Na4Ga4Br12 | 29.933 | 4 | −239.13384 | 0.002 | 0.0048 |
| VASP | r2scan+rvv10 | 600 | Na4Ga4Br12 | 29.933 | 15 | −239.13388 | 0.052 | 0.0062 |
| VASP | r2scan+rvv10 (spin) | 500 | Cu8Ga1 | 11.789 | 9 | −95.55103 |  | 0.0804 |
| VASP | r2scan+rvv10 | 600 | Cu8Ga1 | 11.598 | 15 | −95.61722 | 0.043 | 0.0015 |
| VASP | r2scan+rvv10 (spin) | 500 | Cu8Ga1 | 11.598 | 42 | −95.86279 |  | 0.0075 |
| VASP | r2scan+rvv10 | 500 | Cu8Ga1 | 11.598 | 42 | −95.86280 |  | 0.0078 |
| VASP | r2scan+rvv10 | 600 | Cu8Ga1 | 11.598 | 78 | −95.77666 | −0.069 | 0.0092 |
